# A swap for S1: Ca2Sn5I2O6

Its self-consistent runs, the preliminary ones and those for corrections included. Energies and band edges depend on the cutoff and k-points, and different programs and functionals share no zero. A gap that is reported also takes in k-points off these meshes
| Program | Functional | Cutoff (eV) | Cell | Å³/atom | k-points | Energy (eV) | Band edges on its mesh (eV) | Pressure (GPa) | Largest force (eV/Å) |
| --- | --- | --- | --- | --- | --- | --- | --- | --- | --- |
| Our DFT code | r2scan+rvv10 | 500 | Ca4Sn10O12I4 | 23.556 | 10 | −104594.59546 | 6.0333 7.9902 | −0.205 | 0.0683 |
| Our DFT code | r2scan+rvv10 | 500 | Ca4Sn10O12I4 | 23.397 | 10 | −104594.60013 | 6.1295 8.0680 | 0.000 | 0.0010 |
| Our DFT code | r2scan+rvv10 | 500 | Ca4Sn10O12I4 | 23.397 | 31 | −104594.60090 | 6.1194 8.0681 | −0.001 | 0.0025 |
| Our DFT code | r2scan+rvv10 | 500 | Ca12Sn30O36I12 | 23.397 | 3 | −313782.50741 | 6.3275 8.0303 | 0.009 | 0.0201 |
| Our DFT code | r2scan+rvv10 (spin) | 500 | Ca12Sn30O36I12 | 23.397 | 3 | −313782.50741 | 6.3275 8.0303 | 0.009 | 0.0201 |
| Our DFT code | r2scan+rvv10 | 500 | Ca12Sn30O36I12 | 23.397 | 3 | −313782.46167 | 6.2370 8.0782 | 0.023 | 0.0128 |
| Our DFT code | r2scan+rvv10 (spin) | 500 | Ca12Sn30O36I12 | 23.397 | 3 | −313782.46167 | 6.2370 8.0781 | 0.023 | 0.0128 |
| Our DFT code | r2scan+rvv10 (spin) | 500 | Ca12Sn30O36I12 | 23.397 | 3 | −313782.46167 | 6.2370 8.0782 | 0.023 | 0.0128 |
| Our DFT code | r2scan+rvv10 | 500 | Ca12Sn30O36I12 | 23.397 | 3 | −313782.25168 | 6.2833 8.0937 | −0.033 | 0.0131 |
| Our DFT code | r2scan+rvv10 (spin) | 500 | Ca12Sn30O36I12 | 23.397 | 3 | −313782.25168 | 6.2834 8.0937 | −0.033 | 0.0132 |
| Our DFT code | r2scan+rvv10 | 500 | Ca4Sn10O12I4 | 23.397 | 19 | −104594.60091 | 6.1170 8.0681 | −0.001 | 0.0024 |
| Our DFT code | r2scan+rvv10 | 500 | Ca4Sn10O12I4 | 23.397 | 10 | −104594.60013 | 6.1295 8.0680 |  |  |
| Our DFT code | r2scan+rvv10 | 500 | Ca4Sn10O12I4 | 23.397 | 7 | −104594.60329 | 6.1029 8.0683 | −0.003 | 0.0030 |
| Our DFT code | r2scan+rvv10 | 500 | Ca12Sn30O36I12 | 23.397 | 7 | −313782.50331 | 6.3426 8.0302 | 0.010 | 0.0202 |
| Our DFT code | r2scan+rvv10 | 500 | Ca12Sn30O36I12 | 23.397 | 7 | −313782.45612 | 6.2323 8.0781 | 0.025 | 0.0138 |
| Our DFT code | r2scan+rvv10 | 500 | Ca12Sn30O36I12 | 23.397 | 3 | −313783.80956 | 6.1047 8.0684 | −0.004 | 0.0192 |
